# Thermal expansion and heat capacity: MnAsTe4F, polymorph S10

The nominal charges in MnAsTe4F are Mn +4, As +5, Te -2 and F -1.

Thermal expansion and heat capacity of polymorph S10, from harmonic phonons in the learned potential
| At 300 K | Value | Error bar | The bar covers |
| --- | --- | --- | --- |
| Volume expansion, first order (10⁻⁶/K) | 34.9 | ±13.0 | the two theories; the potential against DFT |
| Volume expansion, quasi-harmonic over volume (10⁻⁶/K) | 47.7 | ±13.6 | the two theories; the fit's range; the potential against DFT |
| Grüneisen parameter, αBV/Cv | 0.74 | ±0.27 | the two theories; the potential against DFT |
| Cp (J/(K mol of atoms)) | 24.57 | ±0.16 | the expansion's bar |
| Vibrational entropy (J/(K mol of atoms)) | 42.35 | ±0.25 | the potential against DFT |
| Static bulk modulus (GPa) | 32.2 | ±0.7 | the potential against DFT |
| Bulk modulus, quasi-harmonic over volume (GPa) | 29.9 | ±1.5 | the fit's range; the potential against DFT |
| Cp (J/(g K)) | 0.261 | ±0.002 | the expansion's bar |
| Debye temperature of the hot limit, from the mean square frequency (K) | 285 | not calculated | nothing |

Linear expansion of S10 at 300 K, to first order (10⁻⁶/K)
| Run | Along a | Along b | Along c | Least principal value | Middle | Greatest |
| --- | --- | --- | --- | --- | --- | --- |
| Main | 1.1 | −0.1 | −14.8 | −39.3 | −0.1 | 74.3 |

Against temperature
| T (K) | Volume expansion, first order (10⁻⁶/K) | Volume expansion, quasi-harmonic over volume (10⁻⁶/K) | Cp, first order (J/(g K)) | Bulk modulus, quasi-harmonic over volume (GPa) |
| --- | --- | --- | --- | --- |
| 100 | 29.2 | 38.6 | 0.200 | 31.6 |
| 200 | 33.6 | 45.1 | 0.246 | 30.8 |
| 300 | 34.9 | 47.7 | 0.261 | 29.9 |
| 400 | 35.4 | 49.6 | 0.268 | 29.0 |

Sources of the error bar on the first-order volume expansion of S10, added in quadrature
| Source | Arithmetic | Change (10⁻⁶/K) |
| --- | --- | --- |
| the two theories | 47.75 − 34.87 | 12.88 |
| the potential against DFT | 34.87 × (0.98²/1.02 − 1) | −2.04 |

Limits and warnings
No bar covers anharmonicity beyond the quasi-harmonic level or the functional's error. The test against DFT enters only as overall ratios of the forces in a fixed cell, and strains nothing, so the potential's error can be far over these bars, most of all in the bulk modulus.
A repeat of S10 in a supercell of 126 atoms had 0.60% of its interpolated modes imaginary beyond 0.3i THz, so it gives no value, and the results are sensitive to those settings.
With the force constants interpolated between the supercell's own wave vectors, S10 has imaginary modes down to 0.46i THz, which are left out of any sum that meets them. At q = (−1/2, 0, 0) in the conventional cell's reciprocal axes, interpolation gives 0.45i THz, and a supercell that holds that wave vector gives 0.74 THz. So that mode is an artefact of the interpolation. False softness tends to overstate the atoms' thermal motion, and makes other values that hang on the lowest modes less sure.
The potential has no spins, so magnetic order, its heat capacity and its coupling to the lattice are left out.
In S10 53% of the rms force at 600 K isn't harmonic, so its values at that temperature and above are rough.
No separate long-range electric term is added to the phonons, so the splitting of longitudinal from transverse optical modes is missing at Γ and rough near it.
Values above room temperature assume that the phase survives.

Wall time and hardware
The relaxation and the phonons at rest, under strain and at each volume, with their tests, in the learned potential, for S10 (14 atoms in the cell): 8 s on one H100 and 20 CPU cores, both shared with up to five other calculations.


